# More states and competing phases in DFT: Mg5Sb4S2O9

DFT here is VASP in r²SCAN+rVV10.

MgSO4, as DFT relaxed it:
Cmcm; a 5.170, b 7.836, c 6.384, α 90.0, β 90.0, γ 90.0
Mg 4a 0.000 0.000 0.000
S 4c 0.500 0.147 0.750
O 8g 0.265 0.035 0.750
O 8f 0.500 0.249 0.940
Mg has 6 O at 2.00–2.12 Å; S–O contacts of 1.45–1.50 Å.

The relaxation of MgSO4 on the coarser k-mesh, printed by the script:
step  energy/eV  volume/Å³  force/(eV/Å)  pressure/GPa  cycles
   1  -95.91474     132.65         0.108        -2.046       7
   2   -95.9335    130.012        0.1046        -0.571       9
   3  -95.93523    129.301         0.007         -0.05      10

VASP's OSZICAR for MgSO4, on the final 5×5×4 k-mesh:
       N       E                     dE             d eps       ncg     rms          rms(c)
DAV:   1    -0.959452498188E+02   -0.95945E+02   -0.18073E+00  3648   0.166E+01    0.122E+00
DAV:   2    -0.959352380449E+02    0.10012E-01   -0.10541E-01  4168   0.221E+00    0.975E-01
DAV:   3    -0.959350367042E+02    0.20134E-03   -0.21471E-02  3920   0.803E-01    0.490E-01
DAV:   4    -0.959351827770E+02   -0.14607E-03   -0.21689E-03  4464   0.522E-01    0.146E-01
DAV:   5    -0.959351604168E+02    0.22360E-04   -0.21928E-04  3880   0.956E-02    0.302E-02
DAV:   6    -0.959351685672E+02   -0.81504E-05   -0.10171E-04  4704   0.678E-02    0.186E-02
DAV:   7    -0.959351689531E+02   -0.38584E-06   -0.41455E-06  2576   0.277E-02
   1 F= -.95935169E+02 E0= -.95935169E+02  d E =-.389568E-29

MgSO3, as DFT relaxed it:
R-3; a 12.502, b 12.502, c 7.701, α 90.0, β 90.0, γ 120.0
Mg 18f 0.290 0.895 0.582
S 18f 0.168 0.013 0.304
O 18f 0.482 0.189 0.452
O 18f 0.265 0.983 0.373
O 18f 0.154 0.912 0.726
Mg has 6 O at 2.06–2.14 Å; S–O contacts of 1.53–1.54 Å.

The relaxation of MgSO3 on the coarser k-mesh, printed by the script:
step   energy/eV  volume/Å³  force/(eV/Å)  pressure/GPa  cycles
   1  -237.09045    351.617        0.0831        -1.051       8
   2  -237.11394    347.468        0.0173         0.025       9

VASP's OSZICAR for MgSO3, on the final 4×4×4 k-mesh:
       N       E                     dE             d eps       ncg     rms          rms(c)
DAV:   1    -0.237129212289E+03   -0.23713E+03   -0.50941E+00  4584   0.175E+01    0.213E+00
DAV:   2    -0.237120662866E+03    0.85494E-02   -0.20558E-01  4920   0.221E+00    0.153E+00
DAV:   3    -0.237115767186E+03    0.48957E-02   -0.23321E-02  4352   0.642E-01    0.702E-01
DAV:   4    -0.237115314037E+03    0.45315E-03   -0.40877E-03  5224   0.425E-01    0.983E-02
DAV:   5    -0.237115342917E+03   -0.28881E-04   -0.51125E-04  4864   0.111E-01    0.501E-02
DAV:   6    -0.237115361766E+03   -0.18849E-04   -0.80511E-05  5016   0.560E-02    0.123E-02
DAV:   7    -0.237115366492E+03   -0.47262E-05   -0.45302E-06  2480   0.248E-02
   1 F= -.23711537E+03 E0= -.23711537E+03  d E =-.194503E-19

SbO2, as DFT relaxed it:
C2/c; a 12.095, b 4.851, c 5.379, α 90.0, β 104.8, γ 90.0
Sb 4e 0.000 0.717 0.250
Sb 4d 0.250 0.250 0.500
O 8f 0.406 0.088 0.534
O 8f 0.308 0.558 0.330
Sb has 4 or 6 O at 1.97–2.21 Å.

The relaxation of SbO2 on the coarser k-mesh, printed by the script:
step   energy/eV  volume/Å³  force/(eV/Å)  pressure/GPa  cycles
   1  -166.11003    154.881        0.0506        -1.484      11
   2  -166.11717    151.796        0.0682          0.12      10
   3  -166.12035    152.029        0.0399          0.54      13
   4  -166.12314    152.567        0.0104         0.004      11

VASP's OSZICAR for SbO2, on the final 5×5×4 k-mesh:
       N       E                     dE             d eps       ncg     rms          rms(c)
DAV:   1    -0.166789384511E+03   -0.16679E+03   -0.55800E+00 14292   0.511E+01    0.555E+00
DAV:   2    -0.166108383990E+03    0.68100E+00   -0.16006E+00 13700   0.401E+01    0.105E+00
DAV:   3    -0.166123653231E+03   -0.15269E-01   -0.39789E-01 14476   0.650E+00    0.105E+00
DAV:   4    -0.166123372071E+03    0.28116E-03   -0.19680E-02 14356   0.231E+00    0.102E+00
DAV:   5    -0.166124517182E+03   -0.11451E-02   -0.36260E-03 14444   0.108E+00    0.237E-01
DAV:   6    -0.166123674538E+03    0.84264E-03   -0.29857E-03 13660   0.162E+00    0.110E-01
DAV:   7    -0.166123697285E+03   -0.22746E-04   -0.45512E-04 14140   0.247E-01    0.783E-02
DAV:   8    -0.166123703302E+03   -0.60173E-05   -0.13965E-05  7852   0.931E-02    0.552E-02
DAV:   9    -0.166123687200E+03    0.16102E-04   -0.23379E-05  8180   0.121E-01    0.276E-02
DAV:  10    -0.166123688414E+03   -0.12135E-05   -0.38225E-06  6180   0.580E-02
   1 F= -.16612369E+03 E0= -.16612369E+03  d E =-.250101E-11

Mg4Sb2O9, as DFT relaxed it:
P-3c1; a 5.152, b 5.152, c 13.904, α 90.0, β 90.0, γ 120.0
Mg 4d 0.333 0.667 0.983
Mg 4d 0.333 0.667 0.187
Sb 4c 0.000 0.000 0.356
O 6f 0.000 0.287 0.750
O 12g 0.675 0.646 0.415
Mg has 6 O at 2.04–2.14 Å; Sb has 6 O at 1.93–2.09 Å.

The relaxation of Mg4Sb2O9 on the coarser k-mesh, printed by the script:
step   energy/eV  volume/Å³  force/(eV/Å)  pressure/GPa  cycles
   1   -310.4341    324.062        0.0535        -2.057      11
   2  -310.46278    319.604        0.0099          0.09      11

VASP's OSZICAR for Mg4Sb2O9, on the final 5×5×2 k-mesh:
       N       E                     dE             d eps       ncg     rms          rms(c)
DAV:   1    -0.310571869096E+03   -0.31057E+03   -0.55467E+00  4448   0.372E+01    0.261E+00
DAV:   2    -0.310474682841E+03    0.97186E-01   -0.75924E-01  5008   0.137E+01    0.126E+00
DAV:   3    -0.310472887459E+03    0.17954E-02   -0.16899E-01  5120   0.558E+00    0.107E+00
DAV:   4    -0.310474929890E+03   -0.20424E-02   -0.21869E-02  4760   0.116E+00    0.126E+00
DAV:   5    -0.310475154937E+03   -0.22505E-03   -0.71178E-03  4960   0.187E+00    0.161E+00
DAV:   6    -0.310492672660E+03   -0.17518E-01   -0.31911E-02  4864   0.172E+00    0.380E+00
DAV:   7    -0.310473151398E+03    0.19521E-01   -0.57892E-02  4960   0.247E+00    0.278E-01
DAV:   8    -0.310477458654E+03   -0.43073E-02   -0.42557E-02  5088   0.194E+00    0.170E+00
DAV:   9    -0.310473413111E+03    0.40455E-02   -0.11644E-02  4984   0.102E+00    0.324E-01
DAV:  10    -0.310473451879E+03   -0.38769E-04   -0.13111E-03  4720   0.250E-01    0.339E-01
DAV:  11    -0.310473221852E+03    0.23003E-03   -0.82807E-04  4552   0.264E-01    0.626E-02
DAV:  12    -0.310473243183E+03   -0.21331E-04   -0.15155E-04  3688   0.931E-02    0.108E-01
DAV:  13    -0.310473235192E+03    0.79915E-05   -0.77885E-06  2312   0.565E-02
   1 F= -.31047324E+03 E0= -.31047324E+03  d E =-.752141E-32
